# A search for the whole electrode reaction for F2-1: Mn2Zn3Cu2Ni2Cl18

Its self-consistent runs, the preliminary ones and those for corrections included. Energies and band edges depend on the cutoff and k-points, and different programs and functionals share no zero
| Program | Functional | Cutoff (eV) | Cell | Å³/atom | k-points | Energy (eV) | Pressure (GPa) | Largest force (eV/Å) |
| --- | --- | --- | --- | --- | --- | --- | --- | --- |
| VASP | r2scan+rvv10 (spin) | 500 | Cu1Cl2 | 23.128 | 25 | −24.36504 |  | 0.0871 |
| VASP | r2scan+rvv10 (spin) | 600 | Cu1Cl2 | 21.178 | 25 | −24.38651 | 0.010 | 0.0034 |
| VASP | r2scan+rvv10 (spin) | 600 | Cu1Cl2 | 21.162 | 25 | −24.38641 | 0.023 | 0.0008 |
| VASP | r2scan+rvv10 (spin) | 600 | Cu1Cl2 | 21.162 | 138 | −24.38654 | 0.097 | 0.0012 |
| VASP | r2scan+rvv10 | 500 | Cu1Cl2 | 21.162 | 41 | −24.13632 |  | 0.0253 |
| VASP | r2scan+rvv10 (spin) | 500 | Cu1Cl2 | 21.162 | 41 | −24.38835 |  | 0.0020 |
| VASP | r2scan+rvv10 (spin) | 500 | Cu2Cl4 | 21.162 | 34 | −48.74661 |  | 0.0020 |
| VASP | r2scan+rvv10 (spin) | 500 | Cu2Cl4 | 21.162 | 25 | −48.77505 |  | 0.0049 |
| VASP | r2scan+rvv10 (spin) | 500 | Cu2Cl4 | 21.162 | 32 | −48.78575 |  | 0.0073 |
| VASP | r2scan+rvv10 (spin) | 500 | Cu1Cl2 | 21.162 | 60 | −24.38833 |  | 0.0021 |
| VASP | r2scan+rvv10 (spin) | 500 | Cu2Cl4 | 21.162 | 37 | −48.75330 |  | 0.0093 |
| VASP | r2scan+rvv10 (spin) | 500 | Cu1Cl2 | 21.162 | 46 | −24.38836 |  | 0.0016 |
| VASP | r2scan+rvv10 (spin) | 600 | Cu2Cl4 | 21.162 | 58 | −48.78255 | 0.056 | 0.0100 |
| VASP | r2scan+rvv10 (spin) | 500 | Mn1Cl2 | 24.195 | 10 | −32.47869 |  | 0.0380 |
| VASP | r2scan+rvv10 (spin) | 600 | Mn1Cl2 | 22.569 | 8 | −32.50898 | 0.082 | 0.0157 |
| VASP | r2scan+rvv10 (spin) | 600 | Mn1Cl2 | 22.554 | 8 | −32.50902 | −0.001 | 0.0007 |
| VASP | r2scan+rvv10 (spin) | 500 | Mn2Cl4 | 22.554 | 13 | −64.99448 |  | 0.0136 |
| VASP | r2scan+rvv10 (spin) | 500 | Mn1Cl2 | 22.554 | 10 | −32.49601 |  | 0.0039 |
| VASP | r2scan+rvv10 (spin) | 500 | Mn2Cl4 | 22.554 | 8 | −64.99305 |  | 0.0037 |
| VASP | r2scan+rvv10 (spin) | 500 | Mn1Cl2 | 22.554 | 16 | −32.49589 |  | 0.0043 |
| VASP | r2scan+rvv10 (spin) | 500 | Mn2Cl4 | 22.554 | 21 | −64.99572 |  | 0.0138 |
| VASP | r2scan+rvv10 (spin) | 500 | Mn1Cl2 | 22.554 | 20 | −32.49610 |  | 0.0046 |
| VASP | r2scan+rvv10 (spin) | 500 | Mn4Cl8 | 22.554 | 13 | −129.99319 |  | 0.0294 |
| VASP | r2scan+rvv10 (spin) | 600 | Mn1Cl2 | 22.554 | 40 | −32.50901 | 0.148 | 0.0009 |
| VASP | r2scan+rvv10 (spin) | 500 | Ni1Cl2 | 21.144 | 12 | −27.15628 |  | 0.0125 |
| VASP | r2scan+rvv10 (spin) | 600 | Ni1Cl2 | 19.672 | 8 | −27.21132 | −0.010 | 0.0004 |
| VASP | r2scan+rvv10 | 500 | Ni1Cl2 | 19.672 | 12 | −25.72773 |  | 0.2777 |
| VASP | r2scan+rvv10 (spin) | 500 | Ni1Cl2 | 19.672 | 12 | −27.17567 |  | 0.0002 |
| VASP | r2scan+rvv10 (spin) | 500 | Ni2Cl4 | 19.672 | 18 | −54.31034 |  | 0.0279 |
| VASP | r2scan+rvv10 (spin) | 500 | Ni1Cl2 | 19.672 | 14 | −27.17697 |  | 0.0002 |
| VASP | r2scan+rvv10 (spin) | 500 | Ni2Cl4 | 19.672 | 8 | −54.35532 |  | 0.0013 |
| VASP | r2scan+rvv10 (spin) | 500 | Ni1Cl2 | 19.672 | 16 | −27.17627 |  | 0.0001 |
| VASP | r2scan+rvv10 (spin) | 500 | Ni2Cl4 | 19.672 | 21 | −54.31431 |  | 0.0327 |
| VASP | r2scan+rvv10 (spin) | 500 | Ni1Cl2 | 19.672 | 20 | −27.17695 |  | 0.0000 |
| VASP | r2scan+rvv10 (spin) | 500 | Ni4Cl8 | 19.672 | 5 | −108.70873 |  | 0.0063 |
| VASP | r2scan+rvv10 (spin) | 500 | Ni1Cl2 | 19.672 | 17 | −27.17619 |  | 0.0001 |
| VASP | r2scan+rvv10 (spin) | 600 | Ni1Cl2 | 19.672 | 49 | −27.21200 | 0.078 | 0.0010 |
| VASP | r2scan+rvv10 (spin) | 500 | Zn2Cl4 | 25.103 | 9 | −48.35465 |  | 0.0383 |
| VASP | r2scan+rvv10 | 600 | Zn2Cl4 | 23.543 | 6 | −48.38713 | 0.011 | 0.0022 |
| VASP | r2scan+rvv10 | 600 | Zn2Cl4 | 23.543 | 24 | −48.38867 | 0.087 | 0.0029 |
| VASP | r2scan+rvv10 (spin) | 500 | Ni2Cl4 | 21.002 | 14 | −53.88133 |  | 0.4537 |
| VASP | r2scan+rvv10 (spin) | 600 | Ni2Cl4 | 19.612 | 13 | −54.42179 | 0.090 | 0.0096 |
| VASP | r2scan+rvv10 (spin) | 600 | Ni2Cl4 | 19.647 | 12 | −54.42086 | 0.012 | 0.0017 |
| VASP | r2scan+rvv10 | 500 | Ni2Cl4 | 19.647 | 15 | −51.39817 |  | 0.2495 |
| VASP | r2scan+rvv10 (spin) | 500 | Ni2Cl4 | 19.647 | 15 | −54.35224 |  | 0.0032 |
| VASP | r2scan+rvv10 (spin) | 500 | Ni2Cl4 | 19.647 | 15 | −54.31040 |  | 0.0292 |
| VASP | r2scan+rvv10 (spin) | 500 | Ni4Cl8 | 19.647 | 11 | −108.63902 |  | 0.0171 |
| VASP | r2scan+rvv10 (spin) | 500 | Ni2Cl4 | 19.647 | 18 | −54.35334 |  | 0.0021 |
| VASP | r2scan+rvv10 (spin) | 500 | Ni4Cl8 | 19.647 | 10 | −108.71392 |  | 0.0002 |
| VASP | r2scan+rvv10 (spin) | 500 | Ni2Cl4 | 19.647 | 18 | −54.35302 |  | 0.0032 |
| VASP | r2scan+rvv10 (spin) | 600 | Ni4Cl8 | 19.535 | 6 | −108.85327 | 0.022 | 0.0025 |
| VASP | r2scan+rvv10 (spin) | 600 | Ni2Cl4 | 19.647 | 52 | −54.42253 | 0.051 | 0.0028 |
| VASP | r2scan+rvv10 (spin) | 500 | Ni2Cl4 | 21.002 | 39 | −53.88188 |  | 0.4531 |
| VASP | r2scan+rvv10 (spin) | 500 | Ni2Cl4 | 21.002 | 39 | −53.84478 |  | 0.4427 |
| VASP | r2scan+rvv10 (spin) | 500 | Ni4Cl8 | 21.002 | 21 | −107.77174 |  | 0.4533 |
| VASP | r2scan+rvv10 (spin) | 500 | Ni2Cl4 | 21.002 | 39 | −53.88163 |  | 0.4532 |
| VASP | r2scan+rvv10 (spin) | 500 | Zn12Cl24 | 26.457 | 4 | −289.82861 |  | 0.0721 |
| VASP | r2scan+rvv10 | 600 | Zn12Cl24 | 23.896 | 3 | −290.23111 | 0.047 | 0.0148 |
| VASP | r2scan+rvv10 | 600 | Zn12Cl24 | 23.896 | 11 | −290.23550 | 0.094 | 0.0148 |
| VASP | r2scan+rvv10 (spin) | 500 | Mn2Ni1Cl6 | 24.417 | 12 | −91.94048 |  | 0.0284 |
| VASP | r2scan+rvv10 (spin) | 600 | Mn2Ni1Cl6 | 21.600 | 9 | −92.13136 | 0.018 | 0.0111 |
| VASP | r2scan+rvv10 (spin) | 600 | Mn2Ni1Cl6 | 21.564 | 9 | −92.13244 | 0.001 | 0.0052 |
| VASP | r2scan+rvv10 (spin) | 500 | Mn2Ni1Cl6 | 21.564 | 9 | −92.07556 |  | 0.0645 |
| VASP | r2scan+rvv10 (spin) | 500 | Mn2Ni1Cl6 | 21.564 | 9 | −92.06991 |  | 0.0104 |
| VASP | r2scan+rvv10 (spin) | 500 | Mn2Ni1Cl6 | 21.564 | 9 | −92.06835 |  | 0.0238 |
| VASP | r2scan+rvv10 (spin) | 500 | Mn4Ni2Cl12 | 21.564 | 10 | −184.13516 |  | 0.0353 |
| VASP | r2scan+rvv10 (spin) | 500 | Mn2Ni1Cl6 | 21.564 | 13 | −92.07008 |  | 0.0103 |
| VASP | r2scan+rvv10 (spin) | 600 | Mn2Ni1Cl6 | 21.564 | 36 | −92.13940 | 0.052 | 0.0523 |
| VASP | r2scan+rvv10 (spin) | 500 | Mn2Ni1Cl6 | 24.417 | 20 | −91.94127 |  | 0.0288 |
| VASP | r2scan+rvv10 (spin) | 500 | Mn2Ni1Cl6 | 24.417 | 20 | −91.94570 |  | 0.0640 |
| VASP | r2scan+rvv10 (spin) | 500 | Mn2Ni1Cl6 | 24.417 | 20 | −91.93952 |  | 0.0366 |
| VASP | r2scan+rvv10 (spin) | 500 | Li1Cl1 | 16.998 | 10 | −14.03082 |  | 0.0000 |
| VASP | r2scan+rvv10 | 600 | Li1Cl1 | 16.451 | 10 | −14.03993 | −0.006 | 0.0000 |
| VASP | r2scan+rvv10 | 600 | Li1Cl1 | 16.451 | 35 | −14.04104 | 0.012 | 0.0000 |
| VASP | r2scan+rvv10 (spin) | 500 | Li2Zn2 | 14.240 | 10 | −25.86136 |  | 0.0000 |
| VASP | r2scan+rvv10 | 600 | Li2Zn2 | 14.127 | 10 | −25.86707 | 0.001 | 0.0000 |
| VASP | r2scan+rvv10 (spin) | 500 | Li2Zn2 | 14.127 | 22 | −25.86771 |  | 0.0000 |
| VASP | r2scan+rvv10 | 500 | Li2Zn2 | 14.127 | 22 | −25.86771 |  | 0.0000 |
| VASP | r2scan+rvv10 | 600 | Li2Zn2 | 14.127 | 73 | −25.89588 | −0.265 | 0.0000 |
| VASP | r2scan+rvv10 (spin) | 500 | Mn1Ni1 | 12.388 | 19 | −29.00332 |  | 0.0000 |
| VASP | r2scan+rvv10 (spin) | 600 | Mn1Ni1 | 12.318 | 40 | −29.01651 | 0.149 | 0.0000 |
| VASP | r2scan+rvv10 (spin) | 500 | Mn1Ni1 | 12.318 | 70 | −28.98461 |  | 0.0000 |
| VASP | r2scan+rvv10 (spin) | 500 | Mn1Ni1 | 12.318 | 70 | −28.98462 |  | 0.0000 |
| VASP | r2scan+rvv10 (spin) | 500 | Mn2Ni2 | 12.318 | 35 | −57.40765 |  | 0.0000 |
| VASP | r2scan+rvv10 (spin) | 500 | Mn2Ni2 | 12.318 | 115 | −57.34602 |  | 0.0000 |
| VASP | r2scan+rvv10 (spin) | 500 | Mn1Ni1 | 12.318 | 85 | −28.98802 |  | 0.0000 |
| VASP | r2scan+rvv10 (spin) | 500 | Mn2Ni2 | 12.318 | 115 | −57.40011 |  | 0.0000 |
| VASP | r2scan+rvv10 (spin) | 500 | Mn4Ni4 | 12.318 | 60 | −114.91513 |  | 0.0617 |
| VASP | r2scan+rvv10 (spin) | 600 | Mn1Ni1 | 12.318 | 168 | −29.02098 | −0.130 | 0.0000 |
| VASP | r2scan+rvv10 (spin) | 500 | Li2Zn1Cu3 | 13.658 | 13 | −48.55811 |  | 0.0110 |
| VASP | r2scan+rvv10 | 600 | Li2Zn1Cu3 | 13.602 | 16 | −48.75433 | −0.027 | 0.0115 |
| VASP | r2scan+rvv10 (spin) | 500 | Li2Zn1Cu3 | 13.602 | 44 | −48.76211 |  | 0.0022 |
| VASP | r2scan+rvv10 | 500 | Li2Zn1Cu3 | 13.602 | 44 | −48.76211 |  | 0.0022 |
| VASP | r2scan+rvv10 | 600 | Li2Zn1Cu3 | 13.602 | 65 | −48.74581 | −0.022 | 0.0016 |
| VASP | r2scan+rvv10 (spin) | 500 | Mn1Ni1 | 12.430 | 30 | −28.97819 |  | 0.0000 |
| VASP | r2scan+rvv10 (spin) | 600 | Mn1Ni1 | 12.314 | 80 | −29.01630 | 0.015 | 0.0000 |
| VASP | r2scan+rvv10 (spin) | 500 | Mn1Ni1 | 12.314 | 150 | −28.98523 |  | 0.0000 |
| VASP | r2scan+rvv10 (spin) | 500 | Mn2Ni2 | 12.314 | 75 | −57.40823 |  | 0.0000 |
| VASP | r2scan+rvv10 (spin) | 500 | Mn2Ni2 | 12.314 | 150 | −57.35077 |  | 0.0000 |
| VASP | r2scan+rvv10 (spin) | 500 | Mn1Ni1 | 12.314 | 165 | −28.98497 |  | 0.0000 |
| VASP | r2scan+rvv10 (spin) | 500 | Mn2Ni2 | 12.314 | 90 | −57.41187 |  | 0.0000 |
| VASP | r2scan+rvv10 (spin) | 500 | Mn1Ni1 | 12.314 | 164 | −28.98034 |  | 0.0000 |
| VASP | r2scan+rvv10 (spin) | 500 | Mn4Ni4 | 12.314 | 141 | −114.91388 |  | 0.0587 |
| VASP | r2scan+rvv10 (spin) | 500 | Mn1Ni1 | 12.314 | 201 | −28.98290 |  | 0.0000 |
| VASP | r2scan+rvv10 (spin) | 600 | Mn1Ni1 | 12.314 | 385 | −29.02127 | −0.036 | 0.0000 |
| VASP | r2scan+rvv10 (spin) | 500 | Li1Zn3Cu12 | 11.847 | 9 | −157.20031 |  | 0.0624 |
| VASP | r2scan+rvv10 | 600 | Li1Zn3Cu12 | 11.674 | 10 | −156.93783 | 0.110 | 0.0002 |
| VASP | r2scan+rvv10 (spin) | 500 | Li1Zn3Cu12 | 11.674 | 26 | −157.07037 |  | 0.0197 |
| VASP | r2scan+rvv10 | 500 | Li1Zn3Cu12 | 11.674 | 26 | −157.07037 |  | 0.0180 |
| VASP | r2scan+rvv10 | 600 | Li1Zn3Cu12 | 11.674 | 40 | −156.94593 | 0.053 | 0.0255 |
| VASP | r2scan+rvv10 (spin) | 500 | Li1Zn2Cu1 | 12.719 | 10 | −32.23714 |  | 0.0000 |
| VASP | r2scan+rvv10 | 600 | Li1Zn2Cu1 | 12.630 | 16 | −32.23204 | −0.048 | 0.0000 |
| VASP | r2scan+rvv10 (spin) | 500 | Li1Zn2Cu1 | 12.630 | 29 | −32.29814 |  | 0.0000 |
| VASP | r2scan+rvv10 | 500 | Li1Zn2Cu1 | 12.630 | 29 | −32.29814 |  | 0.0000 |
| VASP | r2scan+rvv10 | 600 | Li1Zn2Cu1 | 12.630 | 84 | −32.28309 | −0.061 | 0.0000 |
